# More states and competing phases in DFT: LiSn2Pd2Cl9

DFT here is VASP in r²SCAN+rVV10.

SnPd8, as DFT relaxed it:
I4/mmm; a 8.290, b 8.290, c 3.977, α 90.0, β 90.0, γ 90.0
Sn 2a 0.000 0.000 0.000
Pd 8h 0.333 0.333 0.000
Pd 8i 0.166 0.500 0.500
Sn has 12 neighbours at 2.77–2.79 Å; Pd has 12 neighbours at 2.75–2.79 Å.

The relaxation of SnPd8 on the coarser k-mesh, printed by the script:
step   energy/eV  volume/Å³  force/(eV/Å)  pressure/GPa  cycles
   1  -195.11037    138.427        0.0943        -2.279      10
   2  -195.12916    136.661        0.0021         -0.03      13

VASP's OSZICAR for SnPd8, on the final 9×6×6 k-mesh:
       N       E                     dE             d eps       ncg     rms          rms(c)
DAV:   1    -0.195196360078E+03   -0.19520E+03   -0.21736E+00 25685   0.128E+01    0.411E+00
DAV:   2    -0.195143675022E+03    0.52685E-01   -0.37784E-01 29134   0.632E+00    0.168E+00
DAV:   3    -0.195145504126E+03   -0.18291E-02   -0.26459E-02 25445   0.303E+00    0.135E+00
DAV:   4    -0.195146611420E+03   -0.11073E-02   -0.18730E-02 23836   0.339E+00    0.621E-01
DAV:   5    -0.195143216025E+03    0.33954E-02   -0.83214E-03 24966   0.201E+00    0.134E-01
DAV:   6    -0.195143560261E+03   -0.34424E-03   -0.24131E-03 28531   0.493E-01    0.910E-02
DAV:   7    -0.195143597163E+03   -0.36902E-04   -0.18012E-04 28298   0.972E-02    0.884E-02
DAV:   8    -0.195143605691E+03   -0.85283E-05   -0.12763E-05 15503   0.372E-02    0.646E-02
DAV:   9    -0.195143613957E+03   -0.82652E-05   -0.24058E-05 19618   0.677E-02    0.152E-02
DAV:  10    -0.195143614244E+03   -0.28701E-06   -0.28583E-06 10784   0.225E-02
   1 F= -.19514361E+03 E0= -.19511691E+03  d E =-.534021E-01

SnPd7, as DFT relaxed it:
Fm-3m; a 7.882, b 7.882, c 7.882, α 90.0, β 90.0, γ 90.0
Sn 4a 0.000 0.000 0.000
Pd 24d 0.250 0.750 0.000
Pd 4b 0.500 0.000 0.000
Sn has 12 neighbours at 2.79 Å; Pd has 12 neighbours at 2.79 Å.

The relaxation of SnPd7 on the coarser k-mesh, printed by the script:
step   energy/eV  volume/Å³  force/(eV/Å)  pressure/GPa  cycles
   1  -173.92037    123.903             0        -2.025      10
   2  -173.93058    122.415             0         0.134      14

VASP's OSZICAR for SnPd7, on the final 7×7×7 k-mesh:
       N       E                     dE             d eps       ncg     rms          rms(c)
DAV:   1    -0.174151915246E+03   -0.17415E+03   -0.20077E+00  5984   0.137E+01    0.425E+00
DAV:   2    -0.174420302558E+03   -0.26839E+00   -0.50935E+00  6432   0.183E+01    0.508E+00
DAV:   3    -0.174001906403E+03    0.41840E+00   -0.53711E-01  6240   0.110E+01    0.180E+00
DAV:   4    -0.174025785594E+03   -0.23879E-01   -0.20470E-01  6896   0.516E+00    0.137E+00
DAV:   5    -0.174025727398E+03    0.58197E-04   -0.21016E-01  5984   0.438E+00    0.128E+00
DAV:   6    -0.174015107101E+03    0.10620E-01   -0.13501E-02  7136   0.136E+00    0.643E-01
DAV:   7    -0.174011576608E+03    0.35305E-02   -0.80208E-03  7072   0.124E+00    0.172E-01
DAV:   8    -0.174011901907E+03   -0.32530E-03   -0.28408E-03  7072   0.382E-01    0.153E-01
DAV:   9    -0.174011962720E+03   -0.60813E-04   -0.17421E-04  5856   0.935E-02    0.210E-01
DAV:  10    -0.174011928672E+03    0.34048E-04   -0.11624E-04  4640   0.142E-01    0.106E-01
DAV:  11    -0.174011919056E+03    0.96165E-05   -0.27306E-05  6880   0.493E-02    0.585E-02
DAV:  12    -0.174011915686E+03    0.33696E-05   -0.27308E-06  3264   0.199E-02    0.404E-02
DAV:  13    -0.174011915479E+03    0.20756E-06   -0.30774E-06  3552   0.184E-02
   1 F= -.17401192E+03 E0= -.17399316E+03  d E =-.375064E-01
